# A search under pressure: Tl2GaRhF6

DFT here is VASP in r²SCAN+rVV10.

S1 at 5 GPa, as DFT relaxed it:
P-1; a 5.360, b 10.077, c 11.026, α 104.5, β 95.7, γ 92.9
Tl 2i 0.536 0.936 0.201
Tl 2i 0.963 0.305 0.844
Tl 2i 0.515 0.269 0.239
Tl 2i 0.554 0.260 0.594
Ga 1g 0.000 0.500 0.500
Ga 1b 0.000 0.000 0.500
Ga 1a 0.000 0.000 0.000
Ga 1e 0.500 0.500 0.000
Rh 2i 0.120 0.182 0.316
Rh 2i 0.056 0.668 0.816
F 2i 0.168 0.336 0.474
F 2i 0.811 0.112 0.411
F 2i 0.031 0.006 0.175
F 2i 0.103 0.153 0.634
F 2i 0.314 0.592 0.545
F 2i 0.711 0.965 0.575
F 2i 0.151 0.830 0.972
F 2i 0.186 0.545 0.939
F 2i 0.978 0.495 0.672
F 2i 0.671 0.573 0.884
F 2i 0.310 0.095 0.020
F 2i 0.551 0.670 0.121
Tl has 3 to 9 F at 2.50–3.05 Å; Ga has 6 F at 1.84–1.93 Å; Rh has 3 or 4 F at 2.01–2.29 Å; Rh–Rh contacts of 2.51 Å; Tl–Rh contacts of 2.53–2.55 Å.

VASP's OSZICAR for S1 at 5 GPa, and the stress from its OUTCAR, to which the script adds a correction for the finite basis (the Pulay stress):
       N       E                     dE             d eps       ncg     rms          rms(c)
DAV:   1    -0.707931460956E+03   -0.70793E+03   -0.77666E+00 11372   0.210E+01    0.441E+00
DAV:   2    -0.707795959491E+03    0.13550E+00   -0.22070E+00 11352   0.130E+01    0.309E+00
DAV:   3    -0.707798566358E+03   -0.26069E-02   -0.46942E-01 14696   0.421E+00    0.258E+00
DAV:   4    -0.707782967957E+03    0.15598E-01   -0.86595E-02 15536   0.188E+00    0.246E+00
DAV:   5    -0.707784008828E+03   -0.10409E-02   -0.24121E-02 15484   0.527E-01    0.241E+00
DAV:   6    -0.707784615787E+03   -0.60696E-03   -0.88776E-03 15536   0.395E-01    0.203E+00
DAV:   7    -0.707772416304E+03    0.12199E-01   -0.20928E-02 14800   0.884E-01    0.180E+00
DAV:   8    -0.707775141249E+03   -0.27249E-02   -0.90248E-03 13504   0.528E-01    0.644E-01
DAV:   9    -0.707775149697E+03   -0.84480E-05   -0.10876E-03 15328   0.132E-01    0.632E-01
DAV:  10    -0.707775286025E+03   -0.13633E-03   -0.24608E-04 11448   0.582E-02    0.585E-01
DAV:  11    -0.707775283747E+03    0.22784E-05   -0.72531E-05  8832   0.356E-02
   1 F= -.70777528E+03 E0= -.70777528E+03  d E =-.398942E-42
  in kB      46.51029    47.43172    47.55299     0.15636     0.55135    -0.04412
  external pressure =       47.17 kB  Pullay stress =        0.00 kB

S4 at 5 GPa, as DFT relaxed it:
P-1; a 5.284, b 10.054, c 10.935, α 76.0, β 87.5, γ 88.3
Tl 2i 0.437 0.064 0.205
Tl 2i 0.033 0.698 0.843
Tl 2i 0.416 0.735 0.235
Tl 2i 0.452 0.730 0.607
Ga 1g 0.000 0.500 0.500
Ga 1b 0.000 0.000 0.500
Ga 1a 0.000 0.000 0.000
Ga 1e 0.500 0.500 0.000
Rh 2i 0.826 0.819 0.312
Rh 2i 0.013 0.343 0.817
F 2i 0.789 0.660 0.461
F 2i 0.170 0.886 0.402
F 2i 0.927 0.992 0.175
F 2i 0.916 0.841 0.620
F 2i 0.709 0.401 0.537
F 2i 0.301 0.019 0.581
F 2i 0.113 0.185 0.969
F 2i 0.826 0.468 0.935
F 2i 0.984 0.515 0.672
F 2i 0.362 0.465 0.852
F 2i 0.684 0.075 0.966
F 2i 0.475 0.317 0.081
Tl has 4 to 8 F at 2.48–2.95 Å; Ga has 6 F at 1.83–1.93 Å; Rh has 4 F at 2.00–2.33 Å; Tl–Rh contacts of 2.56–2.59 Å; Rh–Rh contacts of 2.51 Å.

VASP's OSZICAR for S4 at 5 GPa, and the stress from its OUTCAR, to which the script adds a correction for the finite basis (the Pulay stress):
       N       E                     dE             d eps       ncg     rms          rms(c)
DAV:   1    -0.707380573277E+03   -0.70738E+03   -0.77368E+00 11388   0.199E+01    0.391E+00
DAV:   2    -0.707266848670E+03    0.11372E+00   -0.18228E+00 11624   0.116E+01    0.271E+00
DAV:   3    -0.707273753361E+03   -0.69047E-02   -0.27654E-01 14936   0.260E+00    0.230E+00
DAV:   4    -0.707273551709E+03    0.20165E-03   -0.44952E-02 15104   0.976E-01    0.216E+00
DAV:   5    -0.707277293015E+03   -0.37413E-02   -0.30923E-02 15240   0.999E-01    0.169E+00
DAV:   6    -0.707271860626E+03    0.54324E-02   -0.41621E-02 14840   0.128E+00    0.561E-01
DAV:   7    -0.707267931168E+03    0.39295E-02   -0.12596E-02 13552   0.713E-01    0.135E-01
DAV:   8    -0.707268534901E+03   -0.60373E-03   -0.33515E-03 15432   0.186E-01    0.236E-01
DAV:   9    -0.707268274687E+03    0.26021E-03   -0.87248E-04 13912   0.945E-02    0.137E-01
DAV:  10    -0.707267860175E+03    0.41451E-03   -0.34517E-04 11080   0.543E-02    0.311E-02
DAV:  11    -0.707267962979E+03   -0.10280E-03   -0.10773E-04 10032   0.482E-02    0.470E-02
DAV:  12    -0.707267809227E+03    0.15375E-03   -0.43280E-05  7640   0.254E-02    0.165E-02
DAV:  13    -0.707267874045E+03   -0.64818E-04   -0.13531E-05  6976   0.213E-02    0.210E-02
DAV:  14    -0.707267825098E+03    0.48947E-04   -0.59546E-06  6592   0.131E-02    0.322E-03
DAV:  15    -0.707267847348E+03   -0.22249E-04   -0.36288E-06  6512   0.139E-02    0.108E-02
DAV:  16    -0.707267828673E+03    0.18675E-04   -0.30547E-06  6432   0.931E-03    0.266E-03
DAV:  17    -0.707267820462E+03    0.82110E-05   -0.26379E-06  6312   0.110E-02
   1 F= -.70726782E+03 E0= -.70726782E+03  d E =-.363110E-18
  in kB      44.93637    45.42213    45.55337     0.30285     0.01660     0.12813
  external pressure =       45.30 kB  Pullay stress =        0.00 kB

S3 at 5 GPa, as DFT relaxed it:
P-1; a 5.331, b 8.397, c 12.953, α 85.3, β 82.8, γ 87.1
Tl 2i 0.965 0.262 0.303
Tl 2i 0.486 0.447 0.171
Tl 2i 0.056 0.651 0.325
Tl 1a 0.000 0.000 0.000
Tl 1b 0.000 0.000 0.500
Ga 2i 0.501 0.011 0.754
Ga 1h 0.500 0.500 0.500
Ga 1c 0.000 0.500 0.000
Rh 2i 0.418 0.142 0.996
Rh 2i 0.402 0.140 0.496
F 2i 0.329 0.132 0.154
F 2i 0.712 0.306 0.504
F 2i 0.498 0.183 0.838
F 2i 0.219 0.385 0.478
F 2i 0.197 0.935 0.814
F 2i 0.405 0.473 0.643
F 2i 0.339 0.141 0.653
F 2i 0.316 0.393 0.992
F 2i 0.479 0.164 0.337
F 2i 0.820 0.307 0.006
F 2i 0.180 0.939 0.311
F 2i 0.974 0.487 0.147
Tl has 4 to 9 F at 2.52–3.12 Å; Ga has 6 F at 1.83–1.95 Å; Rh has 3 or 4 F at 2.03–2.24 Å; Tl–Rh contacts of 2.49–2.57 Å; Rh–Rh contacts of 2.49–2.52 Å.

VASP's OSZICAR for S3 at 5 GPa, and the stress from its OUTCAR, to which the script adds a correction for the finite basis (the Pulay stress):
       N       E                     dE             d eps       ncg     rms          rms(c)
DAV:   1    -0.707476739768E+03   -0.70748E+03   -0.80303E+00 11028   0.182E+01    0.311E+00
DAV:   2    -0.707422938127E+03    0.53802E-01   -0.13589E+00 12088   0.842E+00    0.261E+00
DAV:   3    -0.707428655430E+03   -0.57173E-02   -0.22242E-01 15176   0.229E+00    0.238E+00
DAV:   4    -0.707426393654E+03    0.22618E-02   -0.40364E-02 14904   0.103E+00    0.210E+00
DAV:   5    -0.707420318245E+03    0.60754E-02   -0.21218E-02 15360   0.101E+00    0.383E-01
DAV:   6    -0.707419016577E+03    0.13017E-02   -0.13316E-02 14280   0.606E-01    0.188E-01
DAV:   7    -0.707419482757E+03   -0.46618E-03   -0.31909E-03 13840   0.360E-01    0.274E-01
DAV:   8    -0.707419032159E+03    0.45060E-03   -0.10349E-03 14136   0.129E-01    0.154E-01
DAV:   9    -0.707418703583E+03    0.32858E-03   -0.49468E-04 12984   0.115E-01    0.726E-02
DAV:  10    -0.707418597778E+03    0.10581E-03   -0.16543E-04 11808   0.491E-02    0.374E-02
DAV:  11    -0.707418528007E+03    0.69771E-04   -0.39590E-05  7816   0.311E-02    0.184E-02
DAV:  12    -0.707418486249E+03    0.41758E-04   -0.16173E-05  7336   0.202E-02    0.422E-03
DAV:  13    -0.707418480554E+03    0.56954E-05   -0.58382E-06  6544   0.157E-02
   1 F= -.70741848E+03 E0= -.70741848E+03  d E =-.407448E-44
  in kB      45.17380    46.49646    46.05984     0.39847     0.04094     0.02129
  external pressure =       45.91 kB  Pullay stress =        0.00 kB

TlGaF4 at 5 GPa, as DFT relaxed it:
C2/c; a 13.296, b 5.050, c 5.060, α 90.0, β 112.4, γ 90.0
Tl 4e 0.000 0.282 0.250
Ga 4c 0.250 0.750 0.500
F 8f 0.393 0.655 0.615
F 8f 0.285 0.073 0.356
Tl has 8 F at 2.58–3.05 Å; Ga has 6 F at 1.83–1.92 Å.

VASP's OSZICAR for TlGaF4 at 5 GPa, and the stress from its OUTCAR, to which the script adds a correction for the finite basis (the Pulay stress):
       N       E                     dE             d eps       ncg     rms          rms(c)
DAV:   1    -0.181289804891E+03   -0.18129E+03   -0.19082E+00 10720   0.162E+01    0.117E+00
DAV:   2    -0.181293287460E+03   -0.34826E-02   -0.29228E-01 14056   0.535E+00    0.168E+00
DAV:   3    -0.181295330744E+03   -0.20433E-02   -0.28289E-02 13732   0.118E+00    0.159E+00
DAV:   4    -0.181295951958E+03   -0.62121E-03   -0.15157E-02 13560   0.130E+00    0.844E-01
DAV:   5    -0.181293766445E+03    0.21855E-02   -0.52388E-03 14364   0.609E-01    0.217E-01
DAV:   6    -0.181293828271E+03   -0.61826E-04   -0.19066E-03 13680   0.479E-01    0.266E-01
DAV:   7    -0.181293991389E+03   -0.16312E-03   -0.28988E-04 12588   0.132E-01    0.400E-01
DAV:   8    -0.181293686709E+03    0.30468E-03   -0.20253E-04 14160   0.131E-01    0.227E-01
DAV:   9    -0.181293565638E+03    0.12107E-03   -0.49658E-05 11888   0.425E-02    0.158E-01
DAV:  10    -0.181293527652E+03    0.37986E-04   -0.12696E-05  9056   0.235E-02    0.146E-01
DAV:  11    -0.181293345605E+03    0.18205E-03   -0.17670E-05  8896   0.175E-02    0.454E-02
DAV:  12    -0.181293325243E+03    0.20362E-04   -0.31724E-06  7168   0.160E-02    0.330E-02
DAV:  13    -0.181293276567E+03    0.48676E-04   -0.17371E-06  6544   0.110E-02    0.426E-03
DAV:  14    -0.181293278668E+03   -0.21004E-05   -0.17577E-06  6182   0.113E-02
   1 F= -.18129328E+03 E0= -.18129328E+03  d E =-.275254E-30
  in kB      45.56432    45.54851    45.29449     0.00000     0.00000    -0.11402
  external pressure =       45.47 kB  Pullay stress =        0.00 kB

Tl3RhF6 at 5 GPa, as DFT relaxed it:
P-1; a 5.871, b 9.978, c 10.987, α 81.1, β 74.8, γ 89.0
Tl 2i 0.872 0.684 0.245
Tl 2i 0.325 0.435 0.352
Tl 2i 0.395 0.766 0.193
Tl 2i 0.411 0.084 0.192
Tl 2i 0.779 0.924 0.430
Tl 2i 0.945 0.317 0.121
Rh 1a 0.000 0.000 0.000
Rh 2i 0.223 0.731 0.542
Rh 1e 0.500 0.500 0.000
F 2i 0.169 0.561 0.666
F 2i 0.488 0.346 0.556
F 2i 0.035 0.653 0.444
F 2i 0.203 0.562 0.105
F 2i 0.929 0.002 0.185
F 2i 0.688 0.563 0.106
F 2i 0.724 0.101 0.585
F 2i 0.934 0.811 0.640
F 2i 0.587 0.189 0.360
F 2i 0.774 0.146 0.986
F 2i 0.444 0.328 0.120
F 2i 0.255 0.135 0.979
Tl has 5 to 12 F at 2.43–3.11 Å; Rh has 6 F at 1.97–1.99 Å.

VASP's OSZICAR for Tl3RhF6 at 5 GPa, and the stress from its OUTCAR, to which the script adds a correction for the finite basis (the Pulay stress):
       N       E                     dE             d eps       ncg     rms          rms(c)
DAV:   1    -0.868163637601E+03   -0.86816E+03   -0.77604E+00 14322   0.173E+01    0.544E+00
DAV:   2    -0.867653383727E+03    0.51025E+00   -0.30755E+00 14160   0.148E+01    0.356E+00
DAV:   3    -0.867649868218E+03    0.35155E-02   -0.27269E-01 15540   0.369E+00    0.169E+00
DAV:   4    -0.867649437745E+03    0.43047E-03   -0.40890E-02 17448   0.106E+00    0.828E-01
DAV:   5    -0.867649320045E+03    0.11770E-03   -0.44330E-03 15232   0.452E-01    0.301E-01
DAV:   6    -0.867649458639E+03   -0.13859E-03   -0.18557E-03 14448   0.245E-01    0.144E-01
DAV:   7    -0.867649481639E+03   -0.23001E-04   -0.21613E-04 14296   0.117E-01    0.618E-02
DAV:   8    -0.867649494331E+03   -0.12691E-04   -0.35306E-05  7480   0.461E-02    0.123E-02
DAV:   9    -0.867649497267E+03   -0.29366E-05   -0.20020E-05  6496   0.337E-02
   1 F= -.86764950E+03 E0= -.86764950E+03  d E =-.255400E-24
  in kB      46.06463    46.20643    46.52207     0.09024    -0.04053    -0.02635
  external pressure =       46.26 kB  Pullay stress =        0.00 kB

Rh at 5 GPa, as DFT relaxed it:
Fm-3m; a 3.769, b 3.769, c 3.769, α 90.0, β 90.0, γ 90.0
Rh 4a 0.000 0.000 0.000
Rh has 12 neighbours at 2.66 Å.

VASP's OSZICAR for Rh at 5 GPa, and the stress from its OUTCAR, to which the script adds a correction for the finite basis (the Pulay stress):
       N       E                     dE             d eps       ncg     rms          rms(c)
DAV:   1    -0.229461925939E+02   -0.22946E+02   -0.24547E-01  8752   0.782E+00    0.954E-01
DAV:   2    -0.229427961773E+02    0.33964E-02   -0.11771E-02  8784   0.170E+00    0.729E-01
DAV:   3    -0.229423872982E+02    0.40888E-03   -0.61452E-04  9312   0.288E-01    0.465E-01
DAV:   4    -0.229422113171E+02    0.17598E-03   -0.23254E-04  6792   0.198E-01    0.788E-02
DAV:   5    -0.229422135809E+02   -0.22639E-05   -0.63332E-06  9112   0.233E-02    0.288E-02
DAV:   6    -0.229422179950E+02   -0.44141E-05   -0.30290E-06  6856   0.121E-02    0.811E-03
DAV:   7    -0.229422179037E+02    0.91346E-07   -0.53834E-08  5568   0.220E-03
   1 F= -.22942218E+02 E0= -.22939221E+02  d E =-.599444E-02
  in kB      38.21446    38.21446    38.21446     0.00000    -0.00000    -0.00000
  external pressure =       38.21 kB  Pullay stress =        0.00 kB
